# HSE06 under pressure for S10: Rb9Ca5Sn4H27

Its self-consistent runs, the preliminary ones and those for corrections included. Energies and band edges depend on the cutoff and k-points, and different programs and functionals share no zero. A gap that is reported also takes in k-points off these meshes
| Program | Functional | Cutoff (eV) | Cell | Å³/atom | k-points | Energy (eV) | Band edges on its mesh (eV) | Pressure (GPa) | Largest force (eV/Å) |
| --- | --- | --- | --- | --- | --- | --- | --- | --- | --- |
| Our DFT code | r2scan+rvv10 | 500 | Rb9Ca5Sn4H27 | 19.862 | 26 | −63183.04044 | 3.5142 5.4667 | −0.042 | 0.0012 |
| Our DFT code | r2scan+rvv10 | 500 | Rb9Ca5Sn4H27 | 20.061 | 26 | −63183.03064 | 3.4529 5.3965 | −0.181 | 0.0003 |
| Our DFT code | r2scan+rvv10 | 500 | Rb9Ca5Sn4H27 | 20.061 | 26 | −63183.02885 | 3.4281 5.4107 | −0.205 | 0.0005 |
| Our DFT code | r2scan+rvv10 | 500 | Rb9Ca5Sn4H27 | 20.061 | 26 | −63183.03314 | 3.4340 5.4126 | −0.153 | 0.0006 |
| Our DFT code | r2scan+rvv10 | 500 | Rb9Ca5Sn4H27 | 19.862 | 26 | −63183.03716 | 3.5127 5.4679 | −0.036 | 0.0004 |
| Our DFT code | r2scan+rvv10 | 500 | Rb9Ca5Sn4H27 | 19.862 | 26 | −63183.03769 | 3.5112 5.4638 | −0.042 | 0.0009 |
| Our DFT code | r2scan+rvv10 | 500 | Rb9Ca5Sn4H27 | 19.862 | 26 | −63183.03634 | 3.5149 5.4635 | −0.067 | 0.0009 |
| Our DFT code | r2scan+rvv10 | 500 | Rb9Ca5Sn4H27 | 19.468 | 26 | −63183.03025 | 3.6699 5.5867 | 0.232 | 0.0020 |
| Our DFT code | r2scan+rvv10 | 500 | Rb9Ca5Sn4H27 | 20.263 | 26 | −63183.02132 | 3.3627 5.3491 | −0.293 | 0.0014 |
| Our DFT code | hse06 | 500 | Rb9Ca5Sn4H27 | 19.862 | 4 | −63070.15551 | 3.3275 5.6755 |  |  |
| Our DFT code | r2scan+rvv10 | 500 | Rb9Ca5Sn4H27 | 19.468 | 10 | −63183.03016 | 3.6699 5.5868 |  |  |
| Our DFT code | r2scan+rvv10 | 500 | Rb9Ca5Sn4H27 | 19.862 | 10 | −63183.04034 | 3.5142 5.4667 |  |  |
| Our DFT code | r2scan+rvv10 | 500 | Rb9Ca5Sn4H27 | 20.263 | 10 | −63183.02123 | 3.3627 5.3492 |  |  |
| Our DFT code | hse06 | 500 | Rb9Ca5Sn4H27 | 19.468 | 4 | −63070.06615 | 3.4810 5.7999 |  |  |
| Our DFT code | hse06 | 500 | Rb9Ca5Sn4H27 | 19.862 | 4 | −63070.15690 | 3.3261 5.6796 |  |  |
| Our DFT code | hse06 | 500 | Rb9Ca5Sn4H27 | 20.263 | 4 | −63070.21768 | 3.1758 5.5612 |  |  |
